# A shear to the peak of the stress for F1-1: La2GaCu10Si5Sb6

Its self-consistent runs, the preliminary ones and those for corrections included. Energies and band edges depend on the cutoff and k-points, and different programs and functionals share no zero
| Program | Functional | Cutoff (eV) | Cell | Å³/atom | k-points | Energy (eV) | Pressure (GPa) | Largest force (eV/Å) |
| --- | --- | --- | --- | --- | --- | --- | --- | --- |
| Our DFT code | r2scan+rvv10 | 500 | La2Cu10Ga1Si5Sb6 | 18.125 | 33 | −124796.85228 | −0.003 | 0.0042 |
| Our DFT code | r2scan+rvv10 | 500 | La2Cu10Ga1Si5Sb6 | 18.125 | 67 | −124796.86038 | −0.000 | 0.0315 |
| Our DFT code | r2scan+rvv10 | 500 | La2Cu10Ga1Si5Sb6 | 18.125 | 90 | −124796.83908 | 0.014 | 0.0007 |
| Our DFT code | r2scan+rvv10 | 500 | La2Cu10Ga1Si5Sb6 | 18.306 | 90 | −124796.81926 | −0.868 | 0.0011 |
| Our DFT code | r2scan+rvv10 | 500 | La2Cu10Ga1Si5Sb6 | 18.306 | 90 | −124796.81626 | −0.903 | 0.0008 |
| Our DFT code | r2scan+rvv10 | 500 | La2Cu10Ga1Si5Sb6 | 18.306 | 90 | −124796.82326 | −0.865 | 0.0008 |
| Our DFT code | r2scan+rvv10 | 500 | La2Cu10Ga1Si5Sb6 | 18.125 | 90 | −124796.83193 | 0.006 | 0.0020 |
| Our DFT code | r2scan+rvv10 | 500 | La2Cu10Ga1Si5Sb6 | 18.125 | 90 | −124796.83445 | 0.029 | 0.0005 |
| Our DFT code | r2scan+rvv10 | 500 | La2Cu10Ga1Si5Sb6 | 18.129 | 90 | −124796.83969 | 0.002 | 0.0007 |
| Our DFT code | r2scan+rvv10 | 500 | La2Cu10Ga1Si5Sb6 | 18.129 | 90 | −124796.83969 | −0.001 | 0.0019 |
| Our DFT code | r2scan+rvv10 | 500 | La2Cu10Ga1Si5Sb6 | 18.142 | 90 | −124796.71586 | 0.268 | 0.0009 |
| Our DFT code | r2scan+rvv10 | 500 | La2Cu10Ga1Si5Sb6 | 18.184 | 90 | −124796.74197 | 0.139 | 0.0005 |
| Our DFT code | r2scan+rvv10 | 500 | La2Cu10Ga1Si5Sb6 | 18.232 | 90 | −124796.74981 | −0.035 | 0.0012 |
| Our DFT code | r2scan+rvv10 | 500 | La2Cu10Ga1Si5Sb6 | 18.222 | 90 | −124796.75041 | −0.006 | 0.0010 |
| Our DFT code | r2scan+rvv10 | 500 | La2Cu10Ga1Si5Sb6 | 18.221 | 90 | −124796.75045 | −0.001 | 0.0016 |
| Our DFT code | r2scan+rvv10 | 500 | La2Cu10Ga1Si5Sb6 | 18.133 | 90 | −124796.81074 | 0.019 | 0.0020 |
| Our DFT code | r2scan+rvv10 | 500 | La2Cu10Ga1Si5Sb6 | 18.134 | 90 | −124796.81133 | 0.006 | 0.0008 |
| Our DFT code | r2scan+rvv10 | 500 | La2Cu10Ga1Si5Sb6 | 18.135 | 90 | −124796.81131 | 0.002 | 0.0020 |
| Our DFT code | r2scan+rvv10 | 500 | La2Cu10Ga1Si5Sb6 | 18.141 | 90 | −124796.76840 | 0.039 | 0.0021 |
| Our DFT code | r2scan+rvv10 | 500 | La2Cu10Ga1Si5Sb6 | 18.150 | 90 | −124796.76899 | 0.017 | 0.0007 |
| Our DFT code | r2scan+rvv10 | 500 | La2Cu10Ga1Si5Sb6 | 18.169 | 90 | −124796.77572 | 0.104 | 0.0007 |
| Our DFT code | r2scan+rvv10 | 500 | La2Cu10Ga1Si5Sb6 | 18.257 | 90 | −124796.73902 | −0.047 | 0.0021 |
| Our DFT code | r2scan+rvv10 | 500 | La2Cu10Ga1Si5Sb6 | 18.201 | 90 | −124796.78012 | 0.009 | 0.0017 |
| Our DFT code | r2scan+rvv10 | 500 | La2Cu10Ga1Si5Sb6 | 18.206 | 90 | −124796.78059 | −0.000 | 0.0008 |
| Our DFT code | r2scan+rvv10 | 500 | La2Cu10Ga1Si5Sb6 | 18.206 | 90 | −124796.78066 | 0.000 | 0.0011 |
